# Local structure and the atoms' vibrations: KAsPo3, polymorph S6

The nominal charges in KAsPo3 are K +1, As +5 and Po -2.

Local structure and the atoms' vibrations of polymorph S6: near contacts, from PET-MAD's harmonic phonons
| Pair | Contacts in the primitive cell | Mean length (Å) | Static variance (Å²) | Thermal σ² at 20 K (Å²) | At 300 K | Range of lengths (Å) | Range of σ² at 300 K |
| --- | --- | --- | --- | --- | --- | --- | --- |
| K–As from 3.41 Å | 2 | 3.413 | 0.0000 | 0.0054 | 0.0249 | 3.413 to 3.414 | 0.0249 to 0.0249 |
| K–As from 3.82 Å | 10 | 3.873 | 0.0025 | 0.0072 | 0.0437 | 3.822 to 3.976 | 0.0423 to 0.0458 |
| K–Po | 94 | 3.803 | 0.0428 | 0.0067 | 0.0417 | 3.496 to 4.303 | 0.0192 to 0.0830 |
| As–As | 6 | 2.445 | 0.0001 | 0.0020 | 0.0043 | 2.419 to 2.451 | 0.0038 to 0.0044 |
| Po–As | 24 | 2.743 | 0.0009 | 0.0020 | 0.0059 | 2.704 to 2.782 | 0.0049 to 0.0070 |
| Po–Po | 54 | 3.319 | 0.0105 | 0.0031 | 0.0241 | 3.179 to 3.541 | 0.0139 to 0.0478 |

The atoms' vibrations in S6, where β is the reduced partition function ratio for a nominal isotope one unit heavier than the element's mean mass
| Element | Kinetic energy at 300 K (meV) | Mean force constant (N/m) | 1000 ln β per mass unit at 300 K | At 600 K |
| --- | --- | --- | --- | --- |
| K | 39.40 | 19 | 0.60 | 0.15 |
| As | 40.46 | 101 | 0.86 | 0.22 |
| Po | 39.08 | 51 | not calculated | not calculated |

Limits and warnings
The motion is harmonic, so the peaks are symmetric. These values have no error bar of their own. In a shaken cell the potential's harmonic forces are 0.89 times r²SCAN+rVV10's, and σ² goes as the inverse square root of that ratio when cold and as its inverse when hot.
For these phonons DFT's structure of S6 was relaxed afresh in PET-MAD, which changed it by 4.6% in volume and up to 0.38 Å in an atom's place. The phonons are those of the result, which can differ from the search's structure too.
With the force constants interpolated between the supercell's own wave vectors, S6 has imaginary modes down to 0.13i THz, which are left out of any sum that meets them. At q = (1/8, −1/8, −3/8) in the conventional cell's reciprocal axes, interpolation gives 0.13i THz, and a supercell that holds that wave vector gives 0.25 THz. So that mode is an artefact of the interpolation.
In S6 55% of the rms force at 600 K isn't harmonic, so its values at that temperature and above are rough.
For Po in S6 41% of the rms force isn't harmonic at 300 K, so that element's motion is rough from there.
No separate long-range electric term is added to the phonons, so the splitting of longitudinal from transverse optical modes is missing at Γ and rough near it.
The K–Po shell has no clear end, as the next distance after 4.303 Å is 4.482 Å.
No neutron scattering length is tabulated for Po in pymatgen, so no G(r) is given for neutrons.

Potential
The potential here is PET-MAD (pet-mad-s v1.6.0), an open one that learned r²SCAN and covers these elements. It has no spin–orbit coupling, and no bar covers that. Po is given a mass of 208.98, and the heat and damage of radioactive decay are left out.

Wall time and hardware
The phonons and the pair distributions, in PET-MAD, for S6 (60 atoms in the cell): 265 s on 60 CPU cores, of which the potential used 32.
